# A search for the full decomposition for S1: ZrBClO3

Its self-consistent runs, the preliminary ones and those for corrections included. Energies and band edges depend on the cutoff and k-points, and different programs and functionals share no zero
| Program | Functional | Cutoff (eV) | Cell | Å³/atom | k-points | Energy (eV) | Pressure (GPa) | Largest force (eV/Å) |
| --- | --- | --- | --- | --- | --- | --- | --- | --- |
| VASP | r2scan+rvv10 (spin) | 500 | Zr2Cl8 | 30.269 | 8 | −115.90054 |  | 0.0500 |
| VASP | r2scan+rvv10 | 600 | Zr2Cl8 | 27.317 | 7 | −116.04736 | −0.032 | 0.0088 |
| VASP | r2scan+rvv10 | 600 | Zr2Cl8 | 27.317 | 26 | −116.05313 | 0.021 | 0.0056 |
| VASP | r2scan+rvv10 (spin) | 500 | Zr4O8 | 11.830 | 14 | −189.12728 |  | 0.0606 |
| VASP | r2scan+rvv10 | 600 | Zr4O8 | 11.688 | 10 | −189.20289 | 0.127 | 0.0070 |
| VASP | r2scan+rvv10 | 600 | Zr4O8 | 11.688 | 50 | −189.20403 | 0.124 | 0.0074 |
| VASP | r2scan+rvv10 (spin) | 500 | Zr1B2 | 10.289 | 21 | −42.17454 |  | 0.0000 |
| VASP | r2scan+rvv10 | 600 | Zr1B2 | 10.254 | 32 | −42.24086 | 0.047 | 0.0000 |
| VASP | r2scan+rvv10 (spin) | 500 | Zr1B2 | 10.254 | 70 | −42.22616 |  | 0.0000 |
| VASP | r2scan+rvv10 | 500 | Zr1B2 | 10.254 | 70 | −42.22616 |  | 0.0000 |
| VASP | r2scan+rvv10 | 600 | Zr1B2 | 10.254 | 264 | −42.24924 | −0.011 | 0.0000 |
| VASP | r2scan+rvv10 (spin) | 500 | Zr2B1Cl2 | 21.254 | 10 | −75.65082 |  | 0.1615 |
| VASP | r2scan+rvv10 | 600 | Zr2B1Cl2 | 19.195 | 14 | −75.77597 | 0.030 | 0.0076 |
| VASP | r2scan+rvv10 | 600 | Zr2B1Cl2 | 19.206 | 14 | −75.77605 | −0.001 | 0.0005 |
| VASP | r2scan+rvv10 (spin) | 500 | Zr2B1Cl2 | 19.206 | 42 | −75.71662 |  | 0.0521 |
| VASP | r2scan+rvv10 | 500 | Zr2B1Cl2 | 19.206 | 42 | −75.71662 |  | 0.0577 |
| VASP | r2scan+rvv10 (spin) | 500 | Zr2B1Cl2 | 19.206 | 42 | −75.71662 |  | 0.0514 |
| VASP | r2scan+rvv10 (spin) | 500 | Zr4B2Cl4 | 19.206 | 64 | −151.44806 |  | 0.0375 |
| VASP | r2scan+rvv10 | 500 | Zr2B1Cl2 | 19.206 | 48 | −75.72461 |  | 0.0341 |
| VASP | r2scan+rvv10 | 600 | Zr2B1Cl2 | 19.206 | 66 | −75.77058 | 0.043 | 0.0030 |
| VASP | r2scan+rvv10 (spin) | 500 | Zr12B2Cl28 | 25.695 | 4 | −554.82315 |  | 0.1968 |
| VASP | r2scan+rvv10 (spin) | 600 | Zr12B2Cl28 | 24.469 | 5 | −555.40875 | −0.017 | 0.0267 |
| VASP | r2scan+rvv10 | 500 | Zr12B2Cl28 | 24.469 | 7 | −554.91952 |  | 0.0980 |
| VASP | r2scan+rvv10 (spin) | 500 | Zr12B2Cl28 | 24.469 | 7 | −555.08550 |  | 0.0284 |
| VASP | r2scan+rvv10 (spin) | 500 | Zr12B2Cl28 | 24.469 | 7 | −555.08549 |  | 0.0284 |
| VASP | r2scan+rvv10 (spin) | 500 | Zr12B2Cl28 | 24.469 | 7 | −554.91953 |  | 0.0983 |
| VASP | r2scan+rvv10 (spin) | 500 | Zr12B2Cl28 | 24.469 | 7 | −554.92715 |  | 0.1525 |
| VASP | r2scan+rvv10 (spin) | 600 | Zr12B2Cl28 | 24.469 | 18 | −555.40797 | 0.084 | 0.0202 |
| VASP | r2scan+rvv10 (spin) | 500 | Zr6B1Cl12 | 24.598 | 6 | −260.38058 |  | 0.3313 |
| VASP | r2scan+rvv10 (spin) | 600 | Zr6B1Cl12 | 22.878 | 6 | −260.77922 | 0.041 | 0.0061 |
| VASP | r2scan+rvv10 (spin) | 600 | Zr6B1Cl12 | 22.878 | 14 | −260.77676 | 0.106 | 0.0111 |
| VASP | r2scan+rvv10 | 500 | Zr6B1Cl12 | 22.878 | 6 | −260.59370 |  | 0.0257 |
| VASP | r2scan+rvv10 (spin) | 500 | Zr6B1Cl12 | 22.878 | 6 | −260.62470 |  | 0.0267 |
| VASP | r2scan+rvv10 (spin) | 500 | Zr6B1Cl12 | 22.878 | 6 | −260.59370 |  | 0.0258 |
| VASP | r2scan+rvv10 (spin) | 500 | Zr8B2Cl12 | 23.824 | 8 | −319.14357 |  | 0.4602 |
| VASP | r2scan+rvv10 | 600 | Zr8B2Cl12 | 23.283 | 9 | −319.35010 | −0.009 | 0.0144 |
| VASP | r2scan+rvv10 (spin) | 500 | Zr8B2Cl12 | 23.283 | 14 | −319.03764 |  | 0.1968 |
| VASP | r2scan+rvv10 | 500 | Zr8B2Cl12 | 23.283 | 14 | −319.03765 |  | 0.1965 |
| VASP | r2scan+rvv10 (spin) | 500 | Zr8B2Cl12 | 23.283 | 14 | −319.03764 |  | 0.1954 |
| VASP | r2scan+rvv10 (spin) | 500 | Zr8B2Cl12 | 23.283 | 14 | −319.03766 |  | 0.1954 |
| VASP | r2scan+rvv10 | 600 | Zr8B2Cl12 | 23.283 | 28 | −319.28791 | 0.079 | 0.1119 |
